# Powder patterns and thermal motion: Ge2Bi3Sb3F32, polymorph S6

DFT here is VASP in r²SCAN+rVV10.

The nominal charges in Ge2Bi3Sb3F32 are Ge +4, Bi +3, Sb +5 and F -1.

Conventional cell of polymorph S6 in DFT, without thermal expansion
| Space group | a (Å) | b | c | α (°) | β | γ |
| --- | --- | --- | --- | --- | --- | --- |
| P1 | 8.111 | 8.687 | 9.298 | 84.3 | 67.0 | 75.4 |

Its highest X-ray peaks from 2θ = 3.1° to 70°, simulated for a wavelength of 1.5406 Å and lines 0.12° wide, each given by the reflection that adds the most at its top
| h k l | d (Å) | 2θ (°) | Peak's height (highest = 100) |
| --- | --- | --- | --- |
| 0 0 1 | 8.561 | 10.32 | 76 |
| 1 −1 1 | 4.869 | 18.21 | 37 |
| 2 1 1 | 3.954 | 22.47 | 100 |
| −1 1 1 | 3.878 | 22.91 | 30 |
| 0 1 2 | 3.817 | 23.29 | 84 |
| 0 2 −1 | 3.771 | 23.57 | 73 |

Mean square displacements in S6 at 300 K, in the learned potential (Å²)
| F | Ge | Sb | Bi |
| --- | --- | --- | --- |
| 0.0356 | 0.0138 | 0.0209 | 0.0144 |

Limits and warnings
Texture, absorption, anomalous scattering and diffuse scattering are left out.
The peaks' angles have no error bar, since the learned potential's relaxed structure is too far from DFT's for their lines to be compared.
No thermal expansion could be calculated for S6, so its cell is the static one, and a warm sample's lines would shift.
For these phonons DFT's structure of S6 was relaxed afresh in the learned potential, which changed it by 1.8% in volume and up to 0.35 Å in an atom's place. Only the thermal motion and expansion come from the result, which can differ from the search's structure too.
With the force constants interpolated between the supercell's own wave vectors, S6 has imaginary modes down to 0.25i THz, which are left out of any sum that meets them. At q = (−1/13, 2/13, −1/13) in the conventional cell's reciprocal axes, interpolation gives 0.25i THz, and a supercell that holds that wave vector gives 0.22 THz. So that mode is an artefact of the interpolation.
In S6 45% of the rms force at 300 K isn't harmonic, so its values at that temperature and above are rough.
No separate long-range electric term is added to the phonons, so the splitting of longitudinal from transverse optical modes is missing at Γ and rough near it.
